# Phonons of PbSeO3 in DFT: K6CaPbSe4O12F2

Calculated with VASP (r²SCAN+rVV10) and phonopy.

## The displacements

| Run | Atom | Displacement (Å) | Energy above the undisplaced cell (meV) | Restoring force over displacement (eV/Å²) | Electronic steps |
| --- | --- | --- | --- | --- | --- |
| 1 | O 1 | 0.0121 −0.0105 −0.0119 | 3.15 | 15.527 | 9 |
| 2 | O 1 | 0.0121 0.0105 −0.0119 | 1.58 | 6.118 | 9 |
| 3 | O 1 | 0.0131 0.0099 0.0113 | 4.73 | 19.399 | 9 |
| 4 | O 25 | 0.0121 −0.0105 −0.0119 | 1.94 | 10.638 | 9 |
| 5 | O 25 | 0.0131 0.0099 0.0113 | 3.83 | 18.371 | 9 |
| 6 | Se 37 | 0.0121 −0.0105 −0.0119 | 7.10 | 34.783 | 9 |
| 7 | Se 37 | 0.0131 0.0099 0.0113 | 8.12 | 35.889 | 9 |
| 8 | Pb 49 | 0.0121 −0.0105 −0.0119 | 1.70 | 4.937 | 9 |
| 9 | Pb 49 | 0.0131 0.0099 0.0113 | 1.88 | 4.259 | 9 |
| 10 | O 1 | −0.0121 0.0105 0.0119 | 3.91 | 14.661 | 9 |
| 11 | O 1 | −0.0121 −0.0105 0.0119 | 1.86 | 5.959 | 9 |
| 12 | O 1 | −0.0131 −0.0099 −0.0113 | 4.37 | 21.011 | 9 |
| 13 | O 25 | −0.0121 0.0105 0.0119 | 3.30 | 10.393 | 9 |
| 14 | O 25 | −0.0131 −0.0099 −0.0113 | 4.31 | 17.167 | 9 |
| 15 | Se 37 | −0.0121 0.0105 0.0119 | 7.55 | 33.341 | 9 |
| 16 | Se 37 | −0.0131 −0.0099 −0.0113 | 7.35 | 36.371 | 9 |
| 17 | Pb 49 | −0.0121 0.0105 0.0119 | 1.28 | 4.852 | 9 |
| 18 | Pb 49 | −0.0131 −0.0099 −0.0113 | 0.83 | 4.153 | 9 |

## The run that the report quotes

```
DAV:   3    -0.111395021613E+04    0.56091E-02   -0.24262E-01   976   0.184E+00    0.909E-01
DAV:   4    -0.111394774711E+04    0.24690E-02   -0.63426E-02  1072   0.116E+00    0.439E-01
DAV:   5    -0.111394575760E+04    0.19895E-02   -0.92263E-03   920   0.402E-01    0.679E-02
DAV:   6    -0.111394590610E+04   -0.14850E-03   -0.21507E-03  1056   0.166E-01    0.395E-02
DAV:   7    -0.111394593351E+04   -0.27414E-04   -0.10938E-04  1000   0.464E-02    0.210E-02
DAV:   8    -0.111394593937E+04   -0.58611E-05   -0.21495E-05   864   0.221E-02    0.851E-03
DAV:   9    -0.111394594029E+04   -0.91201E-06   -0.42163E-06   504   0.139E-02
   1 F= -.11139459E+04 E0= -.11139459E+04  d E =-.148290E-83
```

```
  FREE ENERGIE OF THE ION-ELECTRON SYSTEM (eV)
  ---------------------------------------------------
  free  energy   TOTEN  =     -1113.94594029 eV

  energy  without entropy=    -1113.94594029  energy(sigma->0) =    -1113.94594029
 POSITION                                       TOTAL-FORCE (eV/Angst)
 -----------------------------------------------------------------------------------
      6.66866     -0.06790     -4.16360         0.002718     -0.010361     -0.019401
     11.20380     -0.06790     -4.16192         0.006460     -0.012771     -0.011858
      9.37582      5.42233      2.09763         0.008253     -0.004876     -0.019380
      6.66866      5.42233     -4.16360         0.000517     -0.018671     -0.028963
     11.20380      5.42233     -4.16192         0.009673     -0.013671     -0.019995
     15.73895      5.42233     -4.16024         0.005094     -0.018042     -0.025212
     15.12788      2.67722     -8.34877         0.038188     -0.002939      0.074766
     13.29990      8.16745     -2.08922        -0.010321     -0.014401      0.020283
     10.59274      2.67722     -8.35045        -0.007402     -0.009921      0.015877
      8.76476      2.67722     -2.09090        -0.000931     -0.022153      0.022142
     13.29990      2.67722     -2.08922        -0.004093     -0.015240      0.017141
      4.22961      2.67722     -2.09258        -0.010998     -0.019249      0.011055
      8.76476      5.55813     -2.09090         0.042347      0.255588      0.270043
     13.29990      5.55813     -2.08922        -0.007817      0.017339      0.020583
     10.59274      0.06790     -8.35045        -0.008882      0.012403      0.016244
      8.76476      0.06790     -2.09090        -0.002974      0.011033      0.019128
     13.29990      0.06790     -2.08922        -0.010135      0.008279      0.016140
      4.22961      0.06790     -2.09258        -0.005309      0.014694      0.010855
      6.66866     -2.67722     -4.16360         0.002864      0.018303     -0.019174
      4.84068      2.81301      2.09595         0.008112      0.013360     -0.014780
      9.37582      2.81301      2.09763         0.005549      0.013466     -0.017791
      6.66866      2.81301     -4.16360         0.002717      0.009240     -0.023860
     11.20380      2.81301     -4.16192         0.006385      0.012000     -0.014898
     15.73895      2.81301     -4.16024         0.009749      0.009328     -0.020153
      9.31827     -1.37256     -5.48362         0.040835      0.003343     -0.018868
      7.49029      4.11767      0.77593         0.044200     -0.001027     -0.012546
     12.02544      4.11767      0.77762         0.036312      0.004610     -0.017756
      9.31827      4.11767     -5.48362         0.040831     -0.000789     -0.019969
     13.85342      4.11767     -5.48193         0.044281      0.000548     -0.017851
     12.02544      9.60790      0.77762         0.030976     -0.004226     -0.020727
     12.47827      1.37256     -7.02876        -0.043823      0.003183      0.023447
     10.65029      6.86279     -0.76921         0.332129      0.028243      0.059769
      7.94312      1.37256     -7.03044        -0.048434     -0.000259      0.017354
      6.11514      1.37256     -0.77089        -0.040953     -0.003552      0.019819
     10.65029      1.37256     -0.76921        -0.036428     -0.002561      0.017810
      7.94312     -4.11767     -7.03044        -0.045180     -0.001101      0.012135
      8.98501      6.87274     -0.98713        -0.513545     -0.307332     -0.438839
     13.50703      6.86279     -0.99680         0.016027     -0.001074     -0.032110
     10.79986      1.37256     -7.25803         0.008530     -0.000917     -0.023923
      8.97188      1.37256     -0.99848        -0.009138      0.006612     -0.037171
     13.50703      1.37256     -0.99680        -0.000777      0.003180     -0.029052
      4.43674      1.37256     -1.00016        -0.002928      0.003046     -0.026496
      6.46153     -1.37256     -5.25603         0.009979     -0.004161      0.034586
     10.99668     -1.37256     -5.25434         0.003309     -0.001524      0.027144
      9.16870      4.11767      1.00521        -0.005441     -0.009498      0.021717
      6.46153      4.11767     -5.25603         0.014203      0.006238      0.038883
     10.99668      4.11767     -5.25434         0.002796      0.002278      0.031267
     15.53182      4.11767     -5.25266        -0.004753      0.014325      0.041640
      6.72279     -1.37256     -1.87777        -0.026801     -0.007087     -0.012833
     11.25793     -1.37256     -1.87608        -0.020678      0.026045     -0.027563
      2.18764     -1.37256     -1.87945        -0.026361     -0.000797     -0.010522
      6.72279      4.11767     -1.87777         0.008121      0.037731     -0.007845
     11.25793      4.11767     -1.87608        -0.049008     -0.009755     -0.024774
      8.55077     -1.37256     -8.13732        -0.025078      0.000193     -0.008435
      8.71063      6.86279     -4.37674         0.028785     -0.018109      0.059489
     13.24577      6.86279     -4.37506         0.026445      0.000620      0.007688
     17.78092      6.86279     -4.37337         0.033421      0.000561      0.016461
      8.71063      1.37256     -4.37674         0.029426      0.002186      0.015479
     13.24577      1.37256     -4.37506         0.021775     -0.001188      0.010649
     11.41779      6.86279      1.88449         0.047183     -0.000726      0.053149
 -----------------------------------------------------------------------------------
    total drift:                                0.000613     -0.000376     -0.000717
```

## Frequencies at the wave vectors that the supercell holds, in THz

(0.333, 0.000, 0.333): 0.16i 1.26 1.37 1.64 1.69 2.41 2.79 2.81 3.40 3.49 3.70 4.08 4.23 4.39 4.54 5.02 5.77 6.08 10.11 10.31 10.72 11.56 13.20 14.37 20.45 20.80 21.72 22.85 24.18 24.29

(−0.333, 0.500, 0.167): 1.03 1.03 1.61 1.61 2.20 2.20 2.78 2.78 3.15 3.15 3.72 3.72 4.34 4.34 5.41 5.41 5.90 5.90 10.60 10.60 11.49 11.49 13.12 13.12 21.30 21.30 21.82 21.82 24.11 24.11

(0.000, 0.500, 0.500): 1.12 1.12 1.56 1.56 2.16 2.16 2.98 2.98 3.22 3.22 4.14 4.14 4.77 4.77 5.38 5.38 6.71 6.71 10.09 10.09 10.51 10.51 13.60 13.60 21.28 21.28 22.76 22.76 23.65 23.65

Further known sources of error: the phonons' missing dipole–dipole term.
